# Ordering by a cluster expansion and Monte Carlo: Sr4Cu8Si5Se3O24

DFT here is VASP in r²SCAN+rVV10.

## The cells

The lattice of Sr4Cu8Si5Se3O24 (F2), in its primitive cell (Å, degrees and fractional coordinates), with the shared sites' fillings Si 0.625, Se 0.375
P1; a 7.136, b 8.172, c 11.878, α 102.9, β 90.5, γ 106.6
Sr 0.898 0.301 0.891
Cu 0.221 0.875 0.379
Cu 0.973 0.499 0.382
Si/Se 0.873 0.968 0.259
Si/Se 0.612 0.186 0.358
O 0.384 0.363 0.111
O 0.466 0.061 0.050
O 0.435 0.140 0.469
O 0.826 0.285 0.413
O 0.591 0.275 0.256
O 0.612 0.985 0.294
Sr 0.136 0.249 0.538
Sr 0.427 0.673 0.178
Cu 0.139 0.227 0.142
Si/Se 0.540 0.265 0.121
Si/Se 0.941 0.592 0.168
O 0.923 0.566 0.604
O 0.867 0.281 0.673
O 0.083 0.642 0.290
O 0.088 0.649 0.074
O 0.831 0.556 0.817
O 0.770 0.386 0.072
Cu 0.037 0.801 0.624
Cu 0.323 0.690 0.715
Cu 0.683 0.904 0.722
Si/Se 0.812 0.462 0.682
Si/Se 0.503 0.907 0.942
O 0.658 0.833 0.562
O 0.366 0.552 0.575
O 0.530 0.744 0.986
O 0.696 0.987 0.880
O 0.471 0.604 0.372
O 0.306 0.847 0.854
Sr 0.972 0.840 0.957
Cu 0.532 0.997 0.538
Cu 0.446 0.527 0.886
Si/Se 0.519 0.642 0.492
Si/Se 0.270 0.132 0.791
O 0.945 0.036 0.145
O 0.800 0.733 0.191
O 0.106 0.110 0.882
O 0.333 0.320 0.791
O 0.034 0.022 0.362
O 0.162 0.036 0.661

The last line of VASP's OSZICAR on the fine mesh, in eV for the primitive cell
O1, 44 atoms: 1 F= -.47330777E+03 E0= -.47330777E+03  d E =-.397603E-28
O2, 44 atoms: 1 F= -.47163435E+03 E0= -.47163435E+03  d E =-.512773E-22
O3, 44 atoms: 1 F= -.47142596E+03 E0= -.47142596E+03  d E =-.147079E-34
O4, 44 atoms: 1 F= -.47093350E+03 E0= -.47093350E+03  d E =-.215836E-22
O5, 44 atoms: 1 F= -.47028505E+03 E0= -.47028505E+03  d E =-.227270E-32
O6, 44 atoms: 1 F= -.47014924E+03 E0= -.47014924E+03  d E =-.781981E-14
O7, 44 atoms: 1 F= -.46949897E+03 E0= -.46949897E+03  d E =-.250873E-28
O8, 44 atoms: 1 F= -.46916941E+03 E0= -.46916941E+03  d E =-.192724E-31
O9, 44 atoms: 1 F= -.46887388E+03 E0= -.46887388E+03  d E =-.217801E-29
O10, 44 atoms: 1 F= -.46846886E+03 E0= -.46846886E+03  d E =-.503795E-23

Orderings in DFT, in meV per atom from the lowest. Those without an earlier name are named O with their rank
| Ordering | Atoms | Space group | Volume (Å³/atom) | Gap in r²SCAN+rVV10 (eV) | DFT | Predicted with it left out |
| --- | --- | --- | --- | --- | --- | --- |
| O1 | 44 | P1 | 14.04 | 2.114 | 0.00 | 8.06 |
| O2 | 44 | P1 | 14.21 | 1.646 | 38.03 | 47.28 |
| O3 | 44 | P1 | 13.82 | 1.976 | 42.77 | 41.32 |
| O4 | 44 | P1 | 14.04 | 1.704 | 53.96 | 61.22 |
| O5 | 44 | P1 | 14.28 | 1.702 | 68.70 | 57.64 |
| O6 | 44 | P1 | 14.10 | 1.119 | 71.78 | 63.00 |
| O7 | 44 | P1 | 14.10 | 1.500 | 86.56 | 89.99 |
| O8 | 44 | P1 | 14.14 | 1.326 | 94.05 | 120.24 |
| O9 | 44 | P1 | 14.46 | 1.196 | 100.77 | 86.41 |
| O10 | 44 | P1 | 13.79 | 1.195 | 109.98 | 100.04 |

## Every temperature

Canonical Monte Carlo (mchammer), cooling 16 boxes of 6×6×6 cells with 1728 shared sites, for about 87 kept sweeps at each temperature. Energies are from the lowest ordering in DFT, and ± is the standard error over the boxes. Vibrations are left out. The random limit has 104.72 meV per atom (its height over that ordering's fitted energy varies by ± 12.62 over refits), and an entropy of 0.1203 k per atom, from which the rest is integrated. Its error grows on cooling, and can take it below zero
| T (K) | Energy (meV/atom) | Heat capacity (k per shared site) | Entropy (k/atom) | Free energy (meV/atom) |
| --- | --- | --- | --- | --- |
| 40000 | 88.89 ± 0.12 | 0.026 ± 0.002 | 0.1180 | −317.81 |
| 16000 | 64.92 ± 0.12 | 0.148 ± 0.006 | 0.1058 | −80.98 |
| 9000 | 38.45 ± 0.07 | 0.359 ± 0.016 | 0.0792 | −22.94 |
| 7966 | 32.69 ± 0.07 | 0.390 ± 0.012 | 0.0712 | −16.22 |
| 7660 | 30.75 ± 0.05 | 0.399 ± 0.007 | 0.0684 | −14.38 |
| 7353 | 28.94 ± 0.05 | 0.387 ± 0.011 | 0.0656 | −12.60 |
| 7047 | 27.14 ± 0.05 | 0.365 ± 0.010 | 0.0627 | −10.91 |
| 6740 | 25.20 ± 0.05 | 0.390 ± 0.012 | 0.0594 | −9.30 |
| 6434 | 23.44 ± 0.04 | 0.385 ± 0.010 | 0.0563 | −7.77 |
| 6128 | 21.62 ± 0.04 | 0.363 ± 0.011 | 0.0529 | −6.33 |
| 6000 | 20.94 ± 0.03 | 0.397 ± 0.010 | 0.0516 | −5.75 |
| 5821 | 19.89 ± 0.05 | 0.349 ± 0.010 | 0.0496 | −4.97 |
| 5515 | 18.11 ± 0.04 | 0.357 ± 0.009 | 0.0459 | −3.71 |
| 5208 | 16.33 ± 0.03 | 0.349 ± 0.014 | 0.0420 | −2.55 |
| 4902 | 14.68 ± 0.04 | 0.323 ± 0.016 | 0.0383 | −1.49 |
| 4000 | 10.38 ± 0.06 | 0.257 ± 0.023 | 0.0270 | 1.09 |
| 3000 | 6.51 ± 0.06 | 0.174 ± 0.027 | 0.0138 | 2.93 |
| 2400 | 5.14 ± 0.05 | 0.089 ± 0.016 | 0.0079 | 3.51 |
| 2000 | 4.57 ± 0.04 | 0.037 ± 0.006 | 0.0049 | 3.73 |
| 1700 | 4.21 ± 0.04 | 0.035 ± 0.012 | 0.0026 | 3.83 |
| 1450 | 3.97 ± 0.03 | 0.019 ± 0.010 | 0.0008 | 3.87 |
| 1200 | 3.85 ± 0.02 | 0.003 ± 0.002 | −0.0003 | 3.88 |
| 1050 | 3.81 ± 0.02 | 0.005 ± 0.003 | −0.0006 | 3.87 |
| 900 | 3.80 ± 0.02 | 0.000 ± 0.000 | −0.0008 | 3.86 |
| 780 | 3.76 ± 0.01 | 0.006 ± 0.004 | −0.0013 | 3.85 |
| 680 | 3.76 ± 0.01 | 0.000 ± 0.000 | −0.0014 | 3.84 |
| 600 | 3.75 ± 0.01 | 0.007 ± 0.007 | −0.0015 | 3.83 |
| 520 | 3.75 ± 0.01 | 0.000 ± 0.000 | −0.0016 | 3.82 |
| 450 | 3.75 ± 0.01 | 0.010 ± 0.010 | −0.0017 | 3.81 |
| 390 | 3.74 ± 0.00 | 0.000 ± 0.000 | −0.0018 | 3.80 |
| 340 | 3.74 ± 0.00 | 0.000 ± 0.000 | −0.0018 | 3.79 |
| 300 | 3.74 ± 0.00 | 0.000 ± 0.000 | −0.0018 | 3.79 |
| 260 | 3.74 ± 0.00 | 0.000 ± 0.000 | −0.0018 | 3.78 |
| 225 | 3.74 ± 0.00 | 0.000 ± 0.000 | −0.0018 | 3.77 |
| 195 | 3.74 ± 0.00 | 0.000 ± 0.000 | −0.0018 | 3.77 |
| 170 | 3.74 ± 0.00 | 0.000 ± 0.000 | −0.0018 | 3.77 |
| 145 | 3.74 ± 0.00 | 0.000 ± 0.000 | −0.0018 | 3.76 |
| 125 | 3.74 ± 0.00 | 0.000 ± 0.000 | −0.0018 | 3.76 |
| 105 | 3.74 ± 0.00 | 0.000 ± 0.000 | −0.0018 | 3.76 |
| 90 | 3.74 ± 0.00 | 0.000 ± 0.000 | −0.0018 | 3.75 |
| 75 | 3.74 ± 0.00 | 0.000 ± 0.000 | −0.0018 | 3.75 |
| 62 | 3.74 ± 0.00 | 0.000 ± 0.000 | −0.0018 | 3.75 |
| 50 | 3.74 ± 0.00 | 0.000 ± 0.000 | −0.0018 | 3.75 |
| 40 | 3.74 ± 0.00 | 0.000 ± 0.000 | −0.0018 | 3.74 |

Order of Si/Se in those boxes. α is the Warren–Cowley parameter of a shell, with its number of neighbours: negative where unlike neighbours are commoner than by chance. The strongest wave's share of the occupations' variance, and the correlation beyond a quarter of the box along each axis (a root mean square), are near 0 without long-range order. Both leave out the order that comes from each element's preference for kinds of site, which the next table has, so they are also 0 in a crystal that is fully ordered in that way
| T (K) | α at 3.14 Å (1.25) | α at 3.54 Å (0.25) | α at 3.85 Å (0.25) | α at 3.99 Å (0.5) | α at 4.12 Å (0.25) | Strongest wave | Far along a | Far along b | Far along c |
| --- | --- | --- | --- | --- | --- | --- | --- | --- | --- |
| 40000 | 0.121 | 0.011 | −0.014 | −0.051 | −0.011 | 0.019 | 0.03 | 0.02 | 0.03 |
| 16000 | 0.320 | −0.022 | 0.130 | −0.268 | −0.076 | 0.017 | 0.02 | 0.02 | 0.02 |
| 9000 | 0.567 | −0.136 | 0.482 | −0.665 | −0.242 | 0.012 | 0.02 | 0.02 | 0.02 |
| 7966 | 0.626 | −0.187 | 0.580 | −0.764 | −0.296 | 0.011 | 0.02 | 0.01 | 0.01 |
| 7660 | 0.645 | −0.205 | 0.614 | −0.797 | −0.319 | 0.011 | 0.01 | 0.01 | 0.01 |
| 7353 | 0.666 | −0.226 | 0.647 | −0.826 | −0.344 | 0.010 | 0.01 | 0.01 | 0.01 |
| 7047 | 0.685 | −0.249 | 0.680 | −0.858 | −0.371 | 0.010 | 0.01 | 0.01 | 0.01 |
| 6740 | 0.707 | −0.278 | 0.716 | −0.892 | −0.395 | 0.009 | 0.01 | 0.01 | 0.01 |
| 6434 | 0.726 | −0.299 | 0.750 | −0.922 | −0.421 | 0.009 | 0.01 | 0.01 | 0.01 |
| 6128 | 0.747 | −0.334 | 0.783 | −0.951 | −0.458 | 0.008 | 0.01 | 0.01 | 0.01 |
| 6000 | 0.756 | −0.345 | 0.795 | −0.961 | −0.471 | 0.008 | 0.01 | 0.01 | 0.01 |
| 5821 | 0.769 | −0.365 | 0.816 | −0.980 | −0.492 | 0.008 | 0.01 | 0.01 | 0.01 |
| 5515 | 0.789 | −0.404 | 0.846 | −1.005 | −0.528 | 0.007 | 0.01 | 0.01 | 0.01 |
| 5208 | 0.811 | −0.449 | 0.877 | −1.032 | −0.573 | 0.007 | 0.01 | 0.01 | 0.01 |
| 4902 | 0.833 | −0.497 | 0.903 | −1.054 | −0.623 | 0.006 | 0.01 | 0.01 | 0.01 |
| 4000 | 0.892 | −0.665 | 0.961 | −1.102 | −0.778 | 0.004 | 0.01 | 0.01 | 0.01 |
| 3000 | 0.953 | −0.894 | 0.994 | −1.129 | −0.964 | 0.002 | 0.00 | 0.00 | 0.00 |
| 2400 | 0.976 | −0.999 | 0.999 | −1.133 | −1.045 | 0.001 | 0.00 | 0.00 | 0.00 |
| 2000 | 0.986 | −1.051 | 1.000 | −1.133 | −1.081 | 0.001 | 0.00 | 0.00 | 0.00 |
| 1700 | 0.992 | −1.084 | 1.000 | −1.133 | −1.104 | 0.000 | 0.00 | 0.00 | 0.00 |
| 1450 | 0.996 | −1.108 | 1.000 | −1.133 | −1.119 | 0.000 | 0.00 | 0.00 | 0.00 |
| 1200 | 0.998 | −1.121 | 1.000 | −1.133 | −1.126 | 0.000 | 0.00 | 0.00 | 0.00 |
| 1050 | 0.999 | −1.124 | 1.000 | −1.133 | −1.129 | 0.000 | 0.00 | 0.00 | 0.00 |
| 900 | 0.999 | −1.126 | 1.000 | −1.133 | −1.130 | 0.000 | 0.00 | 0.00 | 0.00 |
| 780 | 1.000 | −1.130 | 1.000 | −1.133 | −1.132 | 0.000 | 0.00 | 0.00 | 0.00 |
| 680 | 1.000 | −1.131 | 1.000 | −1.133 | −1.132 | 0.000 | 0.00 | 0.00 | 0.00 |
| 600 | 1.000 | −1.131 | 1.000 | −1.133 | −1.132 | 0.000 | 0.00 | 0.00 | 0.00 |
| 520 | 1.000 | −1.132 | 1.000 | −1.133 | −1.133 | 0.000 | 0.00 | 0.00 | 0.00 |
| 450 | 1.000 | −1.132 | 1.000 | −1.133 | −1.133 | 0.000 | 0.00 | 0.00 | 0.00 |
| 390 | 1.000 | −1.133 | 1.000 | −1.133 | −1.133 | 0.000 | 0.00 | 0.00 | 0.00 |
| 340 | 1.000 | −1.133 | 1.000 | −1.133 | −1.133 | 0.000 | 0.00 | 0.00 | 0.00 |
| 300 | 1.000 | −1.133 | 1.000 | −1.133 | −1.133 | 0.000 | 0.00 | 0.00 | 0.00 |
| 260 | 1.000 | −1.133 | 1.000 | −1.133 | −1.133 | 0.000 | 0.00 | 0.00 | 0.00 |
| 225 | 1.000 | −1.133 | 1.000 | −1.133 | −1.133 | 0.000 | 0.00 | 0.00 | 0.00 |
| 195 | 1.000 | −1.133 | 1.000 | −1.133 | −1.133 | 0.000 | 0.00 | 0.00 | 0.00 |
| 170 | 1.000 | −1.133 | 1.000 | −1.133 | −1.133 | 0.000 | 0.00 | 0.00 | 0.00 |
| 145 | 1.000 | −1.133 | 1.000 | −1.133 | −1.133 | 0.000 | 0.00 | 0.00 | 0.00 |
| 125 | 1.000 | −1.133 | 1.000 | −1.133 | −1.133 | 0.000 | 0.00 | 0.00 | 0.00 |
| 105 | 1.000 | −1.133 | 1.000 | −1.133 | −1.133 | 0.000 | 0.00 | 0.00 | 0.00 |
| 90 | 1.000 | −1.133 | 1.000 | −1.133 | −1.133 | 0.000 | 0.00 | 0.00 | 0.00 |
| 75 | 1.000 | −1.133 | 1.000 | −1.133 | −1.133 | 0.000 | 0.00 | 0.00 | 0.00 |
| 62 | 1.000 | −1.133 | 1.000 | −1.133 | −1.133 | 0.000 | 0.00 | 0.00 | 0.00 |
| 50 | 1.000 | −1.133 | 1.000 | −1.133 | −1.133 | 0.000 | 0.00 | 0.00 | 0.00 |
| 40 | 1.000 | −1.133 | 1.000 | −1.133 | −1.133 | 0.000 | 0.00 | 0.00 | 0.00 |

The three sizes side by side, as 4×4×2 / 6×4×4 / 6×6×6 cells, with about 2667 / 340 / 87 kept sweeps at each temperature. A larger box whose energy stays above a smaller one's may have fallen out of equilibrium, and its entropy is then too high
| T (K) | Energy (meV/atom) | Heat capacity (k per shared site) | Strongest wave of Si/Se |
| --- | --- | --- | --- |
| 40000 | 89.00 / 88.99 / 88.89 | 0.03 / 0.02 / 0.03 | 0.10 / 0.04 / 0.02 |
| 16000 | 64.71 / 64.81 / 64.92 | 0.16 / 0.16 / 0.15 | 0.09 / 0.03 / 0.02 |
| 9000 | 38.18 / 38.42 / 38.45 | 0.35 / 0.33 / 0.36 | 0.06 / 0.03 / 0.01 |
| 7966 | 32.32 / 32.54 / 32.69 | 0.37 / 0.36 / 0.39 | 0.06 / 0.02 / 0.01 |
| 7660 | 30.73 / 30.78 / 30.75 | 0.38 / 0.37 / 0.40 | 0.05 / 0.02 / 0.01 |
| 7353 | 28.74 / 28.92 / 28.94 | 0.38 / 0.37 / 0.39 | 0.05 / 0.02 / 0.01 |
| 7047 | 26.90 / 27.16 / 27.14 | 0.39 / 0.38 / 0.36 | 0.05 / 0.02 / 0.01 |
| 6740 | 24.98 / 25.20 / 25.20 | 0.39 / 0.38 / 0.39 | 0.05 / 0.02 / 0.01 |
| 6434 | 23.22 / 23.38 / 23.44 | 0.38 / 0.39 / 0.39 | 0.04 / 0.02 / 0.01 |
| 6128 | 21.45 / 21.58 / 21.62 | 0.38 / 0.37 / 0.36 | 0.04 / 0.02 / 0.01 |
| 6000 | 20.70 / 20.81 / 20.94 | 0.38 / 0.38 / 0.40 | 0.04 / 0.02 / 0.01 |
| 5821 | 19.58 / 19.77 / 19.89 | 0.36 / 0.38 / 0.35 | 0.04 / 0.02 / 0.01 |
| 5515 | 17.81 / 18.02 / 18.11 | 0.36 / 0.36 / 0.36 | 0.04 / 0.01 / 0.01 |
| 5208 | 16.13 / 16.33 / 16.33 | 0.35 / 0.34 / 0.35 | 0.03 / 0.01 / 0.01 |
| 4902 | 14.54 / 14.68 / 14.68 | 0.34 / 0.34 / 0.32 | 0.03 / 0.01 / 0.01 |
| 4000 | 10.12 / 10.42 / 10.38 | 0.27 / 0.26 / 0.26 | 0.02 / 0.01 / 0.00 |
| 3000 | 6.43 / 6.76 / 6.51 | 0.20 / 0.18 / 0.17 | 0.01 / 0.00 / 0.00 |
| 2400 | 4.73 / 4.90 / 5.14 | 0.14 / 0.11 / 0.09 | 0.00 / 0.00 / 0.00 |
| 2000 | 4.10 / 4.38 / 4.57 | 0.08 / 0.06 / 0.04 | 0.00 / 0.00 / 0.00 |
| 1700 | 3.81 / 3.91 / 4.21 | 0.03 / 0.03 / 0.04 | 0.00 / 0.00 / 0.00 |
| 1450 | 3.75 / 3.74 / 3.97 | 0.01 / 0.00 / 0.02 | 0.00 / 0.00 / 0.00 |
| 1200 | 3.74 / 3.74 / 3.85 | 0.00 / 0.00 / 0.00 | 0.00 / 0.00 / 0.00 |
| 1050 | 3.74 / 3.74 / 3.81 | 0.00 / 0.00 / 0.01 | 0.00 / 0.00 / 0.00 |
| 900 | 3.74 / 3.74 / 3.80 | 0.00 / 0.00 / 0.00 | 0.00 / 0.00 / 0.00 |
| 780 | 3.74 / 3.74 / 3.76 | 0.00 / 0.00 / 0.01 | 0.00 / 0.00 / 0.00 |
| 680 | 3.74 / 3.74 / 3.76 | 0.00 / 0.00 / 0.00 | 0.00 / 0.00 / 0.00 |
| 600 | 3.74 / 3.74 / 3.75 | 0.00 / 0.00 / 0.01 | 0.00 / 0.00 / 0.00 |
| 520 | 3.74 / 3.74 / 3.75 | 0.00 / 0.00 / 0.00 | 0.00 / 0.00 / 0.00 |
| 450 | 3.74 / 3.74 / 3.75 | 0.00 / 0.00 / 0.01 | 0.00 / 0.00 / 0.00 |
| 390 | 3.74 / 3.74 / 3.74 | 0.00 / 0.00 / 0.00 | 0.00 / 0.00 / 0.00 |
| 340 | 3.74 / 3.74 / 3.74 | 0.00 / 0.00 / 0.00 | 0.00 / 0.00 / 0.00 |
| 300 | 3.74 / 3.74 / 3.74 | 0.00 / 0.00 / 0.00 | 0.00 / 0.00 / 0.00 |
| 260 | 3.74 / 3.74 / 3.74 | 0.00 / 0.00 / 0.00 | 0.00 / 0.00 / 0.00 |
| 225 | 3.74 / 3.74 / 3.74 | 0.00 / 0.00 / 0.00 | 0.00 / 0.00 / 0.00 |
| 195 | 3.74 / 3.74 / 3.74 | 0.00 / 0.00 / 0.00 | 0.00 / 0.00 / 0.00 |
| 170 | 3.74 / 3.74 / 3.74 | 0.00 / 0.00 / 0.00 | 0.00 / 0.00 / 0.00 |
| 145 | 3.74 / 3.74 / 3.74 | 0.00 / 0.00 / 0.00 | 0.00 / 0.00 / 0.00 |
| 125 | 3.74 / 3.74 / 3.74 | 0.00 / 0.00 / 0.00 | 0.00 / 0.00 / 0.00 |
| 105 | 3.74 / 3.74 / 3.74 | 0.00 / 0.00 / 0.00 | 0.00 / 0.00 / 0.00 |
| 90 | 3.74 / 3.74 / 3.74 | 0.00 / 0.00 / 0.00 | 0.00 / 0.00 / 0.00 |
| 75 | 3.74 / 3.74 / 3.74 | 0.00 / 0.00 / 0.00 | 0.00 / 0.00 / 0.00 |
| 62 | 3.74 / 3.74 / 3.74 | 0.00 / 0.00 / 0.00 | 0.00 / 0.00 / 0.00 |
| 50 | 3.74 / 3.74 / 3.74 | 0.00 / 0.00 / 0.00 | 0.00 / 0.00 / 0.00 |
| 40 | 3.74 / 3.74 / 3.74 | 0.00 / 0.00 / 0.00 | 0.00 / 0.00 / 0.00 |
